# More states and competing phases in DFT: K2Na5Li19Cu4Ag2Cl32

DFT here is VASP in r²SCAN+rVV10.

S199, as DFT relaxed it:
P1; a 9.774, b 10.376, c 13.311, α 67.6, β 89.0, γ 74.0
K 0.016 0.063 0.532
K 0.728 0.565 0.585
Na 0.943 0.713 0.729
Na 0.436 0.973 0.464
Na 0.320 0.650 0.665
Na 0.183 0.857 0.334
Na 0.586 0.264 0.792
Li 0.070 0.029 0.038
Li 0.449 0.960 0.981
Li 0.831 0.895 0.921
Li 0.203 0.828 0.869
Li 0.570 0.763 0.808
Li 0.789 0.937 0.374
Li 0.568 0.785 0.267
Li 0.929 0.728 0.202
Li 0.321 0.659 0.148
Li 0.169 0.365 0.320
Li 0.704 0.589 0.095
Li 0.560 0.288 0.246
Li 0.069 0.529 0.036
Li 0.932 0.237 0.208
Li 0.448 0.466 0.970
Li 0.314 0.160 0.152
Li 0.827 0.398 0.917
Li 0.694 0.095 0.090
Li 0.198 0.329 0.873
Cu 0.354 0.501 0.479
Cu 0.580 0.090 0.615
Cu 0.056 0.576 0.476
Cu 0.623 0.370 0.425
Ag 0.975 0.206 0.726
Ag 0.291 0.159 0.662
Cl 0.580 0.529 0.795
Cl 0.829 0.143 0.926
Cl 0.970 0.438 0.759
Cl 0.689 0.350 0.083
Cl 0.340 0.393 0.662
Cl 0.585 0.999 0.802
Cl 0.713 0.271 0.599
Cl 0.445 0.215 0.977
Cl 0.057 0.344 0.519
Cl 0.327 0.900 0.670
Cl 0.432 0.244 0.456
Cl 0.216 0.074 0.874
Cl 0.782 0.182 0.361
Cl 0.062 0.757 0.529
Cl 0.183 0.119 0.331
Cl 0.971 0.941 0.765
Cl 0.554 0.040 0.265
Cl 0.813 0.700 0.368
Cl 0.934 0.983 0.206
Cl 0.698 0.879 0.582
Cl 0.323 0.908 0.152
Cl 0.563 0.548 0.261
Cl 0.692 0.847 0.087
Cl 0.437 0.708 0.458
Cl 0.075 0.775 0.042
Cl 0.319 0.408 0.153
Cl 0.446 0.712 0.976
Cl 0.198 0.597 0.321
Cl 0.820 0.646 0.920
Cl 0.073 0.276 0.042
Cl 0.206 0.578 0.864
Cl 0.943 0.480 0.204
K has 6 or 7 Cl at 2.90–3.47 Å; Na has 6 Cl at 2.63–2.87 Å; Li has 5 or 6 Cl at 2.40–2.85 Å; Cu has 4 Cl at 2.21–2.70 Å; Ag has 5 or 6 Cl at 2.57–2.98 Å.

The relaxation of S199 on the coarser k-mesh, printed by the script:
step   energy/eV  volume/Å³  force/(eV/Å)  pressure/GPa  cycles
   1  -489.69336    1194.99        0.2569        -0.037      12
   2  -489.65305   1171.244        0.2594          0.65      12
   3  -489.74984   1194.557        0.1489        -0.005      14
   4  -489.76809    1193.32        0.0617         0.065      15
   5  -489.76987   1193.582        0.0511         0.091      13
   6  -489.77327   1194.004        0.0238         0.082      16

VASP's OSZICAR for S199, on the final 3×3×2 k-mesh:
       N       E                     dE             d eps       ncg     rms          rms(c)
DAV:   1    -0.490033715910E+03   -0.49003E+03   -0.13491E+01  7680   0.148E+01    0.845E+00
DAV:   2    -0.489770032487E+03    0.26368E+00   -0.40075E+00  7908   0.161E+01    0.506E+00
DAV:   3    -0.489786281019E+03   -0.16249E-01   -0.92448E-01  9216   0.454E+00    0.317E+00
DAV:   4    -0.489788220095E+03   -0.19391E-02   -0.13893E-01  9228   0.208E+00    0.109E+00
DAV:   5    -0.489789883104E+03   -0.16630E-02   -0.10434E-01  9132   0.169E+00    0.561E-01
DAV:   6    -0.489788405448E+03    0.14777E-02   -0.15444E-02  9768   0.633E-01    0.354E-01
DAV:   7    -0.489787524547E+03    0.88090E-03   -0.48190E-03  9612   0.203E-01    0.174E-01
DAV:   8    -0.489787165744E+03    0.35880E-03   -0.13123E-03  8304   0.145E-01    0.884E-02
DAV:   9    -0.489787058469E+03    0.10728E-03   -0.28012E-04  7080   0.106E-01    0.767E-02
DAV:  10    -0.489786991469E+03    0.67000E-04   -0.22490E-04  8232   0.587E-02    0.420E-02
DAV:  11    -0.489786969335E+03    0.22134E-04   -0.21588E-04  8724   0.586E-02    0.204E-02
DAV:  12    -0.489786951984E+03    0.17351E-04   -0.23287E-05  4716   0.239E-02
   1 F= -.48978695E+03 E0= -.48978695E+03  d E =-.191761E-79

S291, as DFT relaxed it:
P1; a 9.726, b 10.235, c 13.462, α 68.0, β 89.2, γ 74.9
K 0.027 0.039 0.538
K 0.725 0.578 0.594
Na 0.948 0.705 0.737
Na 0.444 0.982 0.464
Na 0.325 0.638 0.668
Na 0.172 0.855 0.337
Na 0.795 0.415 0.393
Li 0.063 0.035 0.027
Li 0.566 0.261 0.813
Li 0.437 0.963 0.981
Li 0.822 0.896 0.924
Li 0.196 0.832 0.867
Li 0.569 0.768 0.805
Li 0.556 0.796 0.258
Li 0.925 0.730 0.202
Li 0.309 0.665 0.144
Li 0.182 0.362 0.315
Li 0.685 0.596 0.089
Li 0.550 0.297 0.261
Li 0.064 0.529 0.032
Li 0.927 0.231 0.204
Li 0.441 0.467 0.972
Li 0.302 0.164 0.149
Li 0.818 0.396 0.920
Li 0.683 0.100 0.086
Li 0.204 0.325 0.859
Cu 0.662 0.073 0.645
Cu 0.783 0.945 0.344
Cu 0.109 0.540 0.499
Cu 0.399 0.503 0.428
Ag 0.963 0.210 0.724
Ag 0.351 0.152 0.646
Cl 0.576 0.519 0.802
Cl 0.809 0.151 0.921
Cl 0.964 0.435 0.765
Cl 0.683 0.347 0.091
Cl 0.340 0.368 0.696
Cl 0.580 0.006 0.818
Cl 0.704 0.288 0.597
Cl 0.440 0.214 0.980
Cl 0.056 0.334 0.520
Cl 0.326 0.901 0.669
Cl 0.416 0.272 0.438
Cl 0.205 0.071 0.872
Cl 0.788 0.153 0.369
Cl 0.070 0.734 0.541
Cl 0.180 0.115 0.333
Cl 0.958 0.943 0.764
Cl 0.537 0.048 0.262
Cl 0.794 0.709 0.369
Cl 0.932 0.985 0.194
Cl 0.687 0.871 0.612
Cl 0.313 0.908 0.152
Cl 0.552 0.549 0.259
Cl 0.686 0.846 0.092
Cl 0.432 0.694 0.461
Cl 0.064 0.776 0.038
Cl 0.309 0.413 0.149
Cl 0.441 0.714 0.974
Cl 0.168 0.609 0.314
Cl 0.814 0.646 0.924
Cl 0.066 0.278 0.041
Cl 0.203 0.582 0.864
Cl 0.933 0.474 0.209
K has 6 Cl at 2.95–3.11 Å; Na has 6 Cl at 2.61–2.99 Å; Li has 5 or 6 Cl at 2.45–2.90 Å; Cu has 3 or 4 Cl at 2.20–2.66 Å; Ag has 4 or 6 Cl at 2.52–2.97 Å.

The relaxation of S291 on the coarser k-mesh, printed by the script:
step   energy/eV  volume/Å³  force/(eV/Å)  pressure/GPa  cycles
   1  -489.51236   1197.178        0.2282        -0.065      14
   2  -489.47783   1173.383        0.2282          0.56      12
   3  -489.57212   1195.374        0.0566         0.028      13
   4  -489.57901   1194.435        0.0275         0.058      15

VASP's OSZICAR for S291, on the final 3×3×2 k-mesh:
       N       E                     dE             d eps       ncg     rms          rms(c)
DAV:   1    -0.489801141812E+03   -0.48980E+03   -0.13189E+01  7068   0.134E+01    0.816E+00
DAV:   2    -0.489596882593E+03    0.20426E+00   -0.44150E+00  7932   0.151E+01    0.504E+00
DAV:   3    -0.489585691712E+03    0.11191E-01   -0.91449E-01  8796   0.452E+00    0.317E+00
DAV:   4    -0.489592772894E+03   -0.70812E-02   -0.12942E-01  8940   0.199E+00    0.897E-01
DAV:   5    -0.489592812952E+03   -0.40058E-04   -0.64066E-02  9108   0.124E+00    0.465E-01
DAV:   6    -0.489592007772E+03    0.80518E-03   -0.10547E-02  9360   0.469E-01    0.280E-01
DAV:   7    -0.489591493519E+03    0.51425E-03   -0.34116E-03  9180   0.141E-01    0.166E-01
DAV:   8    -0.489591120304E+03    0.37321E-03   -0.79494E-04  8604   0.127E-01    0.777E-02
DAV:   9    -0.489591009746E+03    0.11056E-03   -0.20793E-04  6744   0.871E-02    0.647E-02
DAV:  10    -0.489590983645E+03    0.26101E-04   -0.18980E-04  7920   0.402E-02    0.410E-02
DAV:  11    -0.489590971443E+03    0.12202E-04   -0.84744E-05  6480   0.386E-02
   1 F= -.48959097E+03 E0= -.48959097E+03  d E =-.880063E-54

S263, as DFT relaxed it:
P1; a 9.724, b 10.366, c 13.350, α 67.4, β 78.6, γ 74.7
K 0.101 0.041 0.221
K 0.420 0.453 0.286
Na 0.692 0.187 0.151
Na 0.809 0.312 0.352
Na 0.316 0.319 0.077
Na 0.690 0.694 0.152
Na 0.192 0.178 0.422
Li 0.940 0.945 0.009
Li 0.571 0.070 0.952
Li 0.190 0.194 0.893
Li 0.817 0.309 0.846
Li 0.440 0.435 0.781
Li 0.934 0.447 0.011
Li 0.568 0.570 0.951
Li 0.191 0.695 0.891
Li 0.333 0.837 0.057
Li 0.815 0.814 0.840
Li 0.045 0.563 0.727
Li 0.685 0.681 0.668
Li 0.930 0.431 0.557
Li 0.305 0.814 0.610
Li 0.437 0.941 0.779
Li 0.307 0.299 0.607
Li 0.932 0.924 0.552
Li 0.056 0.064 0.721
Li 0.685 0.182 0.663
Cu 0.472 0.909 0.319
Cu 0.080 0.579 0.164
Cu 0.554 0.548 0.505
Cu 0.596 0.042 0.495
Ag 0.173 0.688 0.409
Ag 0.792 0.816 0.332
Cl 0.439 0.689 0.777
Cl 0.183 0.939 0.902
Cl 0.059 0.806 0.725
Cl 0.323 0.587 0.062
Cl 0.691 0.926 0.671
Cl 0.443 0.191 0.773
Cl 0.295 0.053 0.621
Cl 0.569 0.817 0.952
Cl 0.924 0.181 0.549
Cl 0.691 0.430 0.669
Cl 0.553 0.270 0.491
Cl 0.816 0.065 0.838
Cl 0.162 0.426 0.446
Cl 0.919 0.680 0.554
Cl 0.741 0.564 0.378
Cl 0.060 0.314 0.727
Cl 0.412 0.762 0.255
Cl 0.171 0.916 0.449
Cl 0.056 0.768 0.214
Cl 0.337 0.555 0.595
Cl 0.709 0.950 0.122
Cl 0.429 0.154 0.270
Cl 0.331 0.078 0.044
Cl 0.545 0.841 0.489
Cl 0.949 0.198 0.014
Cl 0.703 0.442 0.142
Cl 0.572 0.324 0.951
Cl 0.809 0.051 0.356
Cl 0.187 0.449 0.889
Cl 0.944 0.692 0.008
Cl 0.810 0.563 0.843
Cl 0.064 0.350 0.218
K has 6 Cl at 2.91–3.16 Å; Na has 6 Cl at 2.58–2.93 Å; Li has 5 or 6 Cl at 2.40–2.97 Å; Cu has 3 or 4 Cl at 2.22–2.51 Å; Ag has 6 Cl at 2.59–3.10 Å.

The relaxation of S263 on the coarser k-mesh, printed by the script:
step   energy/eV  volume/Å³  force/(eV/Å)  pressure/GPa  cycles
   1  -489.53907   1194.861        0.2454        -0.064      14
   2   -489.5042   1171.116        0.2451         0.573      12
   3   -489.5871   1193.209        0.0483         0.029      14
   4  -489.58907    1191.63        0.0318         0.097      15

VASP's OSZICAR for S263, on the final 3×3×2 k-mesh:
       N       E                     dE             d eps       ncg     rms          rms(c)
DAV:   1    -0.489889586740E+03   -0.48989E+03   -0.14189E+01  7716   0.141E+01    0.886E+00
DAV:   2    -0.489607418827E+03    0.28217E+00   -0.48432E+00  8220   0.151E+01    0.535E+00
DAV:   3    -0.489607064055E+03    0.35477E-03   -0.10618E+00  9480   0.487E+00    0.321E+00
DAV:   4    -0.489604758655E+03    0.23054E-02   -0.14416E-01  9180   0.233E+00    0.140E+00
DAV:   5    -0.489604235955E+03    0.52270E-03   -0.10511E-01  9156   0.149E+00    0.511E-01
DAV:   6    -0.489603442910E+03    0.79304E-03   -0.20783E-02  8880   0.521E-01    0.377E-01
DAV:   7    -0.489602496346E+03    0.94656E-03   -0.33639E-03  9672   0.186E-01    0.238E-01
DAV:   8    -0.489601687345E+03    0.80900E-03   -0.26937E-03  8640   0.222E-01    0.121E-01
DAV:   9    -0.489601631465E+03    0.55880E-04   -0.38019E-04  7320   0.974E-02    0.959E-02
DAV:  10    -0.489601593046E+03    0.38418E-04   -0.21197E-04  8484   0.489E-02    0.583E-02
DAV:  11    -0.489601539291E+03    0.53755E-04   -0.41842E-05  5592   0.445E-02    0.281E-02
DAV:  12    -0.489601490154E+03    0.49137E-04   -0.85906E-05  6804   0.507E-02    0.135E-02
DAV:  13    -0.489601500469E+03   -0.10315E-04   -0.15335E-04  7344   0.291E-02
   1 F= -.48960150E+03 E0= -.48960150E+03  d E =-.964528E-13

Cu, as DFT relaxed it:
Fm-3m; a 3.561, b 3.561, c 3.561, α 90.0, β 90.0, γ 90.0
Cu 4a 0.000 0.000 0.000
Cu has 12 neighbours at 2.52 Å.

The relaxation of Cu on the coarser k-mesh, printed by the script:
step  energy/eV  volume/Å³  force/(eV/Å)  pressure/GPa  cycles
   1  -10.55191     11.454             0         -2.73       8
   2  -10.55364     11.261             0        -0.175      11
   3  -10.54622     11.261             0         0.394       8
   4  -10.54627     11.286             0        -0.132      12

VASP's OSZICAR for Cu, on the final 16×16×16 k-mesh:
       N       E                     dE             d eps       ncg     rms          rms(c)
DAV:   1    -0.106254197236E+02   -0.10625E+02   -0.66553E-01  6004   0.853E+00    0.321E+00
DAV:   2    -0.105714292750E+02    0.53990E-01   -0.10028E+00  7188   0.109E+01    0.164E+00
DAV:   3    -0.105464855566E+02    0.24944E-01   -0.16833E-01  7212   0.416E+00    0.105E-01
DAV:   4    -0.105470247595E+02   -0.53920E-03   -0.15922E-03  7096   0.243E-01    0.528E-02
DAV:   5    -0.105470384967E+02   -0.13737E-04   -0.20643E-05  6568   0.570E-02    0.272E-02
DAV:   6    -0.105470282633E+02    0.10233E-04   -0.45987E-05  7140   0.574E-02    0.409E-03
DAV:   7    -0.105470285836E+02   -0.32034E-06   -0.86346E-07  6912   0.887E-03    0.235E-03
DAV:   8    -0.105470286422E+02   -0.58547E-07   -0.22245E-08  4144   0.131E-03
   1 F= -.10547029E+02 E0= -.10546275E+02  d E =-.150813E-02

LiCu2Cl4, as DFT relaxed it:
C2/c; a 9.816, b 9.856, c 7.216, α 90.0, β 131.7, γ 90.0
Li 4a 0.000 0.000 0.500
Cu 4e 0.500 0.890 0.250
Cu 4c 0.250 0.250 0.000
Cl 8f 0.761 0.986 0.022
Cl 8f 0.484 0.750 0.490
Li has 6 Cl at 2.45–2.58 Å; Cu has 4 or 6 Cl at 2.29–2.75 Å.

The relaxation of LiCu2Cl4 on the coarser k-mesh, printed by the script:
step   energy/eV  volume/Å³  force/(eV/Å)  pressure/GPa  cycles
   1  -112.13755    264.074        0.1156        -0.474      20
   2    -112.143    258.823        0.1172         0.423      13
   3  -112.15374    260.496        0.0153         0.056      14

VASP's OSZICAR for LiCu2Cl4, on the final 4×4×4 k-mesh:
       N       E                     dE             d eps       ncg     rms          rms(c)
DAV:   1     0.967136164791E+03    0.96714E+03   -0.52108E+04  7128   0.159E+03
DAV:   2    -0.261366921176E+02   -0.99327E+03   -0.92118E+03  8664   0.446E+02
DAV:   3    -0.134473007051E+03   -0.10834E+03   -0.10517E+03  9104   0.155E+02
DAV:   4    -0.144155114994E+03   -0.96821E+01   -0.96030E+01 11536   0.551E+01
DAV:   5    -0.144431266193E+03   -0.27615E+00   -0.27530E+00  9120   0.917E+00
DAV:   6    -0.144458778367E+03   -0.27512E-01   -0.27496E-01 13104   0.245E+00    0.215E+01
DAV:   7    -0.112870314590E+03    0.31588E+02   -0.54168E+01 10480   0.611E+01    0.238E+01
DAV:   8    -0.112661684425E+03    0.20863E+00   -0.40269E+00 10888   0.143E+01    0.182E+01
DAV:   9    -0.112357704635E+03    0.30398E+00   -0.19562E+00  9960   0.163E+01    0.970E+00
DAV:  10    -0.112166306774E+03    0.19140E+00   -0.14932E+00 10504   0.166E+01    0.380E+00
DAV:  11    -0.112161320919E+03    0.49859E-02   -0.36728E-01 11768   0.437E+00    0.241E+00
DAV:  12    -0.112157744337E+03    0.35766E-02   -0.12955E-01 10600   0.324E+00    0.120E+00
DAV:  13    -0.112154189364E+03    0.35550E-02   -0.22020E-02 10368   0.117E+00    0.725E-01
DAV:  14    -0.112154266072E+03   -0.76708E-04   -0.17643E-02 11984   0.144E+00    0.553E-01
DAV:  15    -0.112154436488E+03   -0.17042E-03   -0.47808E-03 10208   0.796E-01    0.141E-01
DAV:  16    -0.112154497204E+03   -0.60716E-04   -0.78098E-04 12008   0.243E-01    0.101E-01
DAV:  17    -0.112154473940E+03    0.23264E-04   -0.36479E-04 10512   0.161E-01    0.555E-02
DAV:  18    -0.112154494716E+03   -0.20776E-04   -0.73264E-05 11104   0.724E-02    0.220E-02
DAV:  19    -0.112154500598E+03   -0.58825E-05   -0.59340E-06  5408   0.315E-02    0.114E-02
DAV:  20    -0.112154501825E+03   -0.12273E-05   -0.34926E-06  5000   0.192E-02
   1 F= -.11215450E+03 E0= -.11215450E+03  d E =-.451911E-05  mag=     2.0000

K2Cu2Cl5, as DFT relaxed it:
Ima2; a 20.378, b 6.557, c 6.554, α 90.0, β 90.0, γ 90.0
K 8c 0.609 0.495 0.010
Cu 4a 0.000 0.000 0.013
Cu 4b 0.750 0.584 0.462
Cl 8c 0.999 0.750 0.262
Cl 8c 0.645 0.490 0.521
Cl 4b 0.750 0.590 0.103
K has 9 Cl at 3.00–3.46 Å; Cu has 4 Cl at 2.26–2.35 Å.

The relaxation of K2Cu2Cl5 on the coarser k-mesh, printed by the script:
step   energy/eV  volume/Å³  force/(eV/Å)  pressure/GPa  cycles
   1  -158.03161    443.698        0.0954        -0.359      23
   2  -158.03805    434.881        0.0955         0.202      14
   3  -158.05608    437.367        0.0269         0.046      15
   4  -158.05749     437.84        0.0086         0.032      14

VASP's OSZICAR for K2Cu2Cl5, on the final 6×6×4 k-mesh:
       N       E                     dE             d eps       ncg     rms          rms(c)
DAV:   1     0.202751072329E+04    0.20275E+04   -0.66459E+04 25264   0.158E+03
DAV:   2     0.189283500131E+03   -0.18382E+04   -0.17588E+04 34792   0.529E+02
DAV:   3    -0.178396496642E+03   -0.36768E+03   -0.35549E+03 41976   0.269E+02
DAV:   4    -0.208323426182E+03   -0.29927E+02   -0.29272E+02 41144   0.935E+01
DAV:   5    -0.209894699360E+03   -0.15713E+01   -0.15561E+01 42208   0.217E+01
DAV:   6    -0.209975410261E+03   -0.80711E-01   -0.80375E-01 41328   0.488E+00    0.237E+01
DAV:   7    -0.160097101762E+03    0.49878E+02   -0.75736E+01 31544   0.550E+01    0.302E+01
DAV:   8    -0.158690835056E+03    0.14063E+01   -0.62442E+00 37160   0.264E+01    0.201E+01
DAV:   9    -0.158539501997E+03    0.15133E+00   -0.19064E+00 34856   0.108E+01    0.162E+01
DAV:  10    -0.158148768156E+03    0.39073E+00   -0.46402E+00 32960   0.175E+01    0.600E+00
DAV:  11    -0.158039027616E+03    0.10974E+00   -0.97048E-01 39744   0.912E+00    0.250E+00
DAV:  12    -0.158060902099E+03   -0.21874E-01   -0.27547E-01 41600   0.377E+00    0.163E+00
DAV:  13    -0.158064673531E+03   -0.37714E-02   -0.65335E-02 36000   0.267E+00    0.960E-01
DAV:  14    -0.158065611506E+03   -0.93797E-03   -0.37020E-02 36736   0.105E+00    0.407E-01
DAV:  15    -0.158067377771E+03   -0.17663E-02   -0.67848E-03 44584   0.528E-01    0.322E-01
DAV:  16    -0.158067916683E+03   -0.53891E-03   -0.14499E-03 31160   0.400E-01    0.191E-01
DAV:  17    -0.158068633862E+03   -0.71718E-03   -0.21214E-03 34736   0.244E-01    0.972E-02
DAV:  18    -0.158068709604E+03   -0.75742E-04   -0.44428E-04 35528   0.126E-01    0.868E-02
DAV:  19    -0.158068765416E+03   -0.55812E-04   -0.76928E-05 34672   0.585E-02    0.605E-02
DAV:  20    -0.158068793858E+03   -0.28442E-04   -0.61497E-05 30496   0.596E-02    0.282E-02
DAV:  21    -0.158068804638E+03   -0.10781E-04   -0.38283E-05 28848   0.377E-02    0.123E-02
DAV:  22    -0.158068805351E+03   -0.71277E-06   -0.11019E-05 22704   0.228E-02
   1 F= -.15806881E+03 E0= -.15805095E+03  d E =-.357128E-01  mag=     1.3066

Cu3Cl4, as DFT relaxed it:
I-42m; a 5.209, b 5.209, c 10.479, α 90.0, β 90.0, γ 90.0
Cu 2a 0.000 0.000 0.000
Cu 4d 0.000 0.500 0.750
Cl 8i 0.244 0.244 0.622
Cu has 4 Cl at 2.28 Å.

The relaxation of Cu3Cl4 on the coarser k-mesh, printed by the script:
step  energy/eV  volume/Å³  force/(eV/Å)  pressure/GPa  cycles
   1  -59.60208    145.885        0.0468        -0.556      19
   2  -59.61269    142.987        0.0317         0.035      12
   3  -59.61423    142.147        0.0055        -0.006      13

VASP's OSZICAR for Cu3Cl4, on the final 7×7×7 k-mesh:
       N       E                     dE             d eps       ncg     rms          rms(c)
DAV:   1     0.547814770378E+03    0.54781E+03   -0.31151E+04  7592   0.151E+03
DAV:   2    -0.229587474992E+02   -0.57077E+03   -0.52139E+03  8216   0.401E+02
DAV:   3    -0.736217461181E+02   -0.50663E+02   -0.48963E+02  8852   0.132E+02
DAV:   4    -0.776076644137E+02   -0.39859E+01   -0.39580E+01 11200   0.425E+01
DAV:   5    -0.777157665730E+02   -0.10810E+00   -0.10785E+00  9136   0.679E+00
DAV:   6    -0.777241010043E+02   -0.83344E-02   -0.83315E-02 12396   0.174E+00    0.131E+01
DAV:   7    -0.598502432285E+02    0.17874E+02   -0.25328E+01  9208   0.590E+01    0.162E+01
DAV:   8    -0.597623113925E+02    0.87932E-01   -0.15339E+00  9828   0.120E+01    0.122E+01
DAV:   9    -0.596640405010E+02    0.98271E-01   -0.13481E+00  9664   0.149E+01    0.259E+00
DAV:  10    -0.596365649286E+02    0.27476E-01   -0.10147E-01 12488   0.446E+00    0.156E+00
DAV:  11    -0.596293947147E+02    0.71702E-02   -0.61723E-02 12396   0.295E+00    0.823E-01
DAV:  12    -0.596293211336E+02    0.73581E-04   -0.82520E-03 11192   0.115E+00    0.572E-01
DAV:  13    -0.596269413943E+02    0.23797E-02   -0.98819E-03  8916   0.802E-01    0.125E-01
DAV:  14    -0.596269899206E+02   -0.48526E-04   -0.17621E-03  9960   0.318E-01    0.986E-02
DAV:  15    -0.596269675814E+02    0.22339E-04   -0.12999E-04 11008   0.129E-01    0.703E-02
DAV:  16    -0.596270118088E+02   -0.44227E-04   -0.81723E-05  8412   0.841E-02    0.270E-02
DAV:  17    -0.596270300775E+02   -0.18269E-04   -0.19354E-05  8536   0.408E-02    0.139E-02
DAV:  18    -0.596270300607E+02    0.16844E-07   -0.33845E-06  5684   0.196E-02
   1 F= -.59627030E+02 E0= -.59612773E+02  d E =-.285133E-01  mag=     0.9341

KLiCu2Cl4, as DFT relaxed it:
I222; a 6.377, b 7.228, c 7.824, α 90.0, β 90.0, γ 90.0
K 2a 0.000 0.000 0.000
Li 2c 0.000 0.000 0.500
Cu 4j 0.000 0.500 0.837
Cl 8k 0.270 0.323 0.827
K has 8 Cl at 3.21 Å; Li has 4 Cl at 2.37 Å; Cu has 2 Cl at 2.15 Å.

The relaxation of KLiCu2Cl4 on the coarser k-mesh, printed by the script:
step  energy/eV  volume/Å³  force/(eV/Å)  pressure/GPa  cycles
   1  -67.30111    191.309        0.1038        -0.404      11
   2  -67.31801    187.506        0.1117        -0.135      13
   3  -67.34146    179.916         0.042         0.209      18
   4  -67.34251    180.318         0.005         0.051      18

VASP's OSZICAR for KLiCu2Cl4, on the final 5×5×5 k-mesh:
       N       E                     dE             d eps       ncg     rms          rms(c)
DAV:   1    -0.674738770443E+02   -0.67474E+02   -0.25182E+00  3248   0.140E+01    0.460E+00
DAV:   2    -0.673716439648E+02    0.10223E+00   -0.17923E+00  2944   0.216E+01    0.286E+00
DAV:   3    -0.673382157700E+02    0.33428E-01   -0.26530E-01  3152   0.716E+00    0.847E-01
DAV:   4    -0.673420660355E+02   -0.38503E-02   -0.20405E-02  3904   0.981E-01    0.241E-01
DAV:   5    -0.673424337076E+02   -0.36767E-03   -0.11070E-03  3152   0.325E-01    0.131E-01
DAV:   6    -0.673425886183E+02   -0.15491E-03   -0.12781E-04  4096   0.928E-02    0.384E-02
DAV:   7    -0.673426373545E+02   -0.48736E-04   -0.21133E-05  2848   0.322E-02    0.112E-02
DAV:   8    -0.673426500630E+02   -0.12708E-04   -0.12868E-06  2056   0.177E-02    0.566E-03
DAV:   9    -0.673426591592E+02   -0.90962E-05   -0.18000E-06  1732   0.103E-02    0.156E-03
DAV:  10    -0.673426609128E+02   -0.17537E-05   -0.67191E-07  1592   0.103E-02
   1 F= -.67342661E+02 E0= -.67342661E+02  d E =-.845332E-12

KCu2AgCl4, as DFT relaxed it:
I222; a 6.687, b 7.362, c 7.562, α 90.0, β 90.0, γ 90.0
K 2a 0.000 0.000 0.000
Cu 4j 0.500 0.000 0.330
Ag 2c 0.000 0.000 0.500
Cl 8k 0.245 0.315 0.810
K has 8 Cl at 3.18–3.20 Å; Cu has 2 Cl at 2.14 Å; Ag has 4 Cl at 2.61 Å.

The relaxation of KCu2AgCl4 on the coarser k-mesh, printed by the script:
step  energy/eV  volume/Å³  force/(eV/Å)  pressure/GPa  cycles
   1  -79.09355    197.268        0.0871        -0.664       9
   2  -79.11209    193.344        0.0829        -0.349      13
   3  -79.13162    188.109        0.0504        -0.057      12
   4  -79.13324    186.138        0.0057         0.059      13

VASP's OSZICAR for KCu2AgCl4, on the final 5×5×5 k-mesh:
       N       E                     dE             d eps       ncg     rms          rms(c)
DAV:   1    -0.791938281922E+02   -0.79194E+02   -0.21873E+00  3992   0.127E+01    0.303E+00
DAV:   2    -0.791407390537E+02    0.53089E-01   -0.67700E-01  3888   0.126E+01    0.199E+00
DAV:   3    -0.791309072307E+02    0.98318E-02   -0.15273E-01  4336   0.600E+00    0.840E-01
DAV:   4    -0.791332604048E+02   -0.23532E-02   -0.27321E-02  4752   0.124E+00    0.299E-01
DAV:   5    -0.791331017608E+02    0.15864E-03   -0.43695E-03  4520   0.131E+00    0.126E-01
DAV:   6    -0.791331494328E+02   -0.47672E-04   -0.50196E-04  5520   0.282E-01    0.549E-02
DAV:   7    -0.791331574882E+02   -0.80554E-05   -0.12528E-04  4496   0.178E-01    0.360E-02
DAV:   8    -0.791331570156E+02    0.47255E-06   -0.29596E-05  4488   0.108E-01    0.603E-03
DAV:   9    -0.791331580066E+02   -0.99098E-06   -0.53879E-06  2544   0.268E-02
   1 F= -.79133158E+02 E0= -.79133158E+02  d E =-.247738E-37

NaLi5Cl6, as DFT relaxed it:
C2/m; a 6.336, b 10.980, c 6.328, α 90.0, β 109.5, γ 90.0
Na 2a 0.000 0.000 0.000
Li 4h 0.500 0.667 0.500
Li 4g 0.500 0.833 0.000
Li 2d 0.500 0.000 0.500
Cl 8j 0.259 0.827 0.254
Cl 4i 0.258 0.000 0.739
Na has 6 Cl at 2.67–2.68 Å; Li has 6 Cl at 2.49–2.61 Å.

The relaxation of NaLi5Cl6 on the coarser k-mesh, printed by the script:
step  energy/eV  volume/Å³  force/(eV/Å)  pressure/GPa  cycles
   1  -83.37473    212.477        0.0402        -0.679       9
   2  -83.38697    208.256        0.0405        -0.016      10
   3  -83.38831    207.541        0.0095         0.088      12

VASP's OSZICAR for NaLi5Cl6, on the final 4×5×4 k-mesh:
       N       E                     dE             d eps       ncg     rms          rms(c)
DAV:   1    -0.833873964751E+02   -0.83387E+02   -0.17436E+00  4616   0.834E+00    0.301E+00
DAV:   2    -0.833889640196E+02   -0.15675E-02   -0.71302E-02  5992   0.179E+00    0.188E+00
DAV:   3    -0.833898188408E+02   -0.85482E-03   -0.41518E-02  5260   0.122E+00    0.320E-01
DAV:   4    -0.833890902986E+02    0.72854E-03   -0.36550E-03  5840   0.311E-01    0.159E-01
DAV:   5    -0.833887609866E+02    0.32931E-03   -0.60902E-04  5184   0.120E-01    0.469E-02
DAV:   6    -0.833886993922E+02    0.61594E-04   -0.17204E-04  5744   0.527E-02    0.353E-02
DAV:   7    -0.833886797900E+02    0.19602E-04   -0.13560E-05  5104   0.224E-02    0.142E-02
DAV:   8    -0.833886647481E+02    0.15042E-04   -0.44082E-06  3488   0.118E-02    0.310E-03
DAV:   9    -0.833886672228E+02   -0.24747E-05   -0.19043E-06  3192   0.747E-03
   1 F= -.83388667E+02 E0= -.83388667E+02  d E =-.113095E-37

Na5LiCl6, as DFT relaxed it:
C2/m; a 6.715, b 11.631, c 6.703, α 90.0, β 109.5, γ 90.0
Na 4h 0.500 0.668 0.500
Na 4g 0.500 0.834 0.000
Na 2d 0.500 0.000 0.500
Li 2a 0.000 0.000 0.000
Cl 8j 0.757 0.838 0.756
Cl 4i 0.759 0.000 0.242
Na has 6 Cl at 2.73–2.84 Å; Li has 6 Cl at 2.64–2.66 Å.

The relaxation of Na5LiCl6 on the coarser k-mesh, printed by the script:
step  energy/eV  volume/Å³  force/(eV/Å)  pressure/GPa  cycles
   1   -80.4755    253.842        0.0296        -0.689       9
   2  -80.49199    248.799        0.0302        -0.117      11
   3   -80.4941    246.793        0.0051         0.134      10

VASP's OSZICAR for Na5LiCl6, on the final 4×4×4 k-mesh:
       N       E                     dE             d eps       ncg     rms          rms(c)
DAV:   1    -0.805003964125E+02   -0.80500E+02   -0.17202E+00  2960   0.827E+00    0.197E+00
DAV:   2    -0.804977907457E+02    0.26057E-02   -0.99663E-02  3856   0.269E+00    0.135E+00
DAV:   3    -0.804952968919E+02    0.24939E-02   -0.18280E-02  4168   0.118E+00    0.185E-01
DAV:   4    -0.804945071225E+02    0.78977E-03   -0.12404E-03  4324   0.275E-01    0.779E-02
DAV:   5    -0.804941302517E+02    0.37687E-03   -0.17824E-04  4172   0.930E-02    0.243E-02
DAV:   6    -0.804940098712E+02    0.12038E-03   -0.18199E-05  3364   0.225E-02    0.515E-03
DAV:   7    -0.804939705427E+02    0.39328E-04   -0.12925E-06  2140   0.854E-03    0.138E-03
DAV:   8    -0.804939676038E+02    0.29389E-05   -0.31209E-07  1948   0.428E-03
   1 F= -.80493968E+02 E0= -.80493968E+02  d E =-.260168E-28

LiAg5Cl6, as DFT relaxed it:
C2/m; a 6.704, b 11.577, c 6.651, α 90.0, β 109.8, γ 90.0
Li 2a 0.000 0.000 0.000
Ag 4h 0.500 0.670 0.500
Ag 4g 0.500 0.834 0.000
Ag 2d 0.500 0.000 0.500
Cl 8j 0.760 0.840 0.755
Cl 4i 0.762 0.000 0.238
Li has 6 Cl at 2.60–2.63 Å; Ag has 6 Cl at 2.71–2.86 Å.

The relaxation of LiAg5Cl6 on the coarser k-mesh, printed by the script:
step   energy/eV  volume/Å³  force/(eV/Å)  pressure/GPa  cycles
   1  -143.00191    250.109        0.1011        -1.399       9
   2  -143.03136     245.14        0.0987        -0.471      13
   3  -143.04288    242.756        0.0172         0.149      12
   4  -143.04326    242.899        0.0054         0.098      12

VASP's OSZICAR for LiAg5Cl6, on the final 4×4×4 k-mesh:
       N       E                     dE             d eps       ncg     rms          rms(c)
DAV:   1    -0.143053022264E+03   -0.14305E+03   -0.35665E+00  5224   0.118E+01    0.263E+00
DAV:   2    -0.143044594938E+03    0.84273E-02   -0.20654E-01  6768   0.536E+00    0.169E+00
DAV:   3    -0.143045262465E+03   -0.66753E-03   -0.33844E-02  6744   0.144E+00    0.532E-01
DAV:   4    -0.143044827198E+03    0.43527E-03   -0.79616E-03  6144   0.120E+00    0.134E-01
DAV:   5    -0.143044662819E+03    0.16438E-03   -0.87882E-04  6536   0.370E-01    0.351E-02
DAV:   6    -0.143044649756E+03    0.13063E-04   -0.12686E-04  6872   0.959E-02    0.279E-02
DAV:   7    -0.143044644266E+03    0.54894E-05   -0.36097E-05  5760   0.723E-02    0.537E-03
DAV:   8    -0.143044641568E+03    0.26987E-05   -0.15644E-06  3088   0.188E-02
   1 F= -.14304464E+03 E0= -.14304464E+03  d E =-.293398E-24

KNa4Cl5, as DFT relaxed it:
R-3m; a 4.005, b 4.005, c 49.618, α 90.0, β 90.0, γ 120.0
K 3a 0.000 0.000 0.000
Na 6c 0.667 0.333 0.929
Na 6c 0.333 0.667 0.865
Cl 6c 0.000 0.000 0.707
Cl 3b 0.667 0.333 0.833
Cl 6c 0.333 0.667 0.770
K has 6 Cl at 3.04 Å; Na has 6 Cl at 2.79–2.80 Å.

The relaxation of KNa4Cl5 on the coarser k-mesh, printed by the script:
step  energy/eV  volume/Å³  force/(eV/Å)  pressure/GPa  cycles
   1  -71.57033    235.896        0.0251        -0.596      17
   2  -71.58292    231.209        0.0221        -0.074       9
   3  -71.58434    229.699        0.0063         0.083      11

VASP's OSZICAR for KNa4Cl5, on the final 7×7×2 k-mesh:
       N       E                     dE             d eps       ncg     rms          rms(c)
DAV:   1    -0.716711370224E+02   -0.71671E+02   -0.19569E+00  4552   0.115E+01    0.171E+00
DAV:   2    -0.716678203194E+02    0.33167E-02   -0.68940E-01  4924   0.517E+00    0.138E+00
DAV:   3    -0.716324109636E+02    0.35409E-01   -0.46070E-02  5148   0.142E+00    0.822E-01
DAV:   4    -0.716016578438E+02    0.30753E-01   -0.21584E-02  5488   0.111E+00    0.313E-01
DAV:   5    -0.715851575362E+02    0.16500E-01   -0.18085E-02  4748   0.111E+00    0.123E-01
DAV:   6    -0.715853735433E+02   -0.21601E-03   -0.22356E-02  4304   0.608E-01    0.149E-01
DAV:   7    -0.715848497082E+02    0.52384E-03   -0.27507E-03  5488   0.350E-01    0.147E-01
DAV:   8    -0.715848395480E+02    0.10160E-04   -0.11451E-03  4464   0.138E-01    0.142E-01
DAV:   9    -0.715847435250E+02    0.96023E-04   -0.80323E-05  4520   0.902E-02    0.103E-01
DAV:  10    -0.715847174572E+02    0.26068E-04   -0.31659E-04  4216   0.110E-01    0.486E-02
DAV:  11    -0.715847027845E+02    0.14673E-04   -0.63181E-05  4360   0.584E-02    0.266E-02
DAV:  12    -0.715846921123E+02    0.10672E-04   -0.13904E-05  4268   0.200E-02    0.123E-02
DAV:  13    -0.715846833905E+02    0.87218E-05   -0.34966E-06  2944   0.151E-02    0.146E-02
DAV:  14    -0.715846836177E+02   -0.22719E-06   -0.12748E-06  2796   0.202E-02
   1 F= -.71584684E+02 E0= -.71584684E+02  d E =-.333654E-23
